# Fermi surface and conduction: Na4Li4In5Cu5P6, polymorph S25

The nominal charges in Na4Li4In5Cu5P6 are Na +1, Li +1, In +1, Cu +1 and P -3.

The Fermi surface of state S25, which stands for 100% of the polymorph at 300 K (VASP, r²SCAN without spin polarisation or U; no spin–orbit coupling; BoltzTraP2; directions are Cartesian; ± is the change on a mesh twice as coarse)
| Quantity at 300 K | Value |
| --- | --- |
| Bands that are partly filled | 6 |
| The widest one's width (eV) | 1.98 |
| States per eV and atom | 0.164 ± 0.018 |
| Mean σ/τ (10¹⁹ S/(m s)) | 6.3 ± 0.5 |
| Unscreened plasma energy along (0.00, 0.00, 1.00) (eV) | 0.35 ± 0.05 |
| Unscreened plasma energy along (1.00, 0.00, 0.00) (eV) | 1.19 ± 0.06 |
| Unscreened plasma energy along (0.00, 1.00, 0.00) (eV) | 2.78 ± 0.16 |
| Root mean square speed (10⁶ m/s) | 0.37 |
| Resistivity times free path, for grains side by side (10⁻¹⁶ Ω m²) | 66.7 ± 2.7 |
| Seebeck coefficient with one time between collisions (μV/K) | +3 ± 4 |

Wall time and hardware
VASP, r²SCAN, the density and the bands on the dense mesh, with their sums; 48 atoms; 5826 s on 60 CPUs (AMD EPYC)
